# Phonons of S880 in DFT: Tl2GaRhF6

Calculated with VASP (r²SCAN+rVV10) and phonopy.

## The displacements

| Run | Atom | Displacement (Å) | Energy above the undisplaced cell (meV) | Restoring force over displacement (eV/Å²) | Electronic steps |
| --- | --- | --- | --- | --- | --- |
| 1 | F 1 | 0.0058 −0.0167 0.0094 | 3.28 | 3.944 | 33 |
| 2 | F 1 | 0.0173 −0.0033 −0.0094 | 4.39 | 10.203 | 30 |
| 3 | F 1 | 0.0115 0.0133 0.0094 | 3.19 | 4.020 | 33 |
| 4 | Ga 43 | 0.0058 −0.0167 0.0094 | 6.87 | 22.076 | 29 |
| 5 | Rh 50 | 0.0058 −0.0167 0.0094 | 3.60 | 5.813 | 28 |
| 6 | Tl 57 | 0.0058 −0.0167 0.0094 | 2.80 | 1.757 | 31 |
| 7 | F 1 | −0.0058 0.0167 −0.0094 | 3.21 | 3.980 | 30 |
| 8 | F 1 | −0.0173 0.0033 0.0094 | 4.47 | 9.638 | 27 |
| 9 | F 1 | −0.0115 −0.0133 −0.0094 | 3.26 | 3.921 | 25 |
| 10 | Tl 57 | −0.0058 0.0167 −0.0094 | 2.79 | 1.733 | 31 |
| 11 | Ga 43 | −0.0058 0.0167 −0.0094 | 6.86 | 21.909 | 27 |
| 12 | Rh 50 | −0.0058 0.0167 −0.0094 | 3.60 | 5.816 | 25 |

## The run that the report quotes

```
DAV:  23    -0.123734417028E+04   -0.12914E-04   -0.36380E-06 10808   0.741E-03    0.653E-03
DAV:  24    -0.123734415375E+04    0.16529E-04   -0.14289E-06 10544   0.647E-03    0.595E-03
DAV:  25    -0.123734417250E+04   -0.18746E-04   -0.83772E-07 10416   0.477E-03    0.333E-03
DAV:  26    -0.123734415858E+04    0.13919E-04   -0.56155E-07 10304   0.409E-03    0.350E-03
DAV:  27    -0.123734416117E+04   -0.25901E-05   -0.45375E-07 10248   0.334E-03    0.232E-03
DAV:  28    -0.123734416553E+04   -0.43578E-05   -0.37312E-07 10040   0.309E-03    0.111E-03
DAV:  29    -0.123734416358E+04    0.19468E-05   -0.32332E-07  9776   0.264E-03
   1 F= -.12373442E+04 E0= -.12373442E+04  d E =-.638893E-84  mag=    14.0000
```

```
  FREE ENERGIE OF THE ION-ELECTRON SYSTEM (eV)
  ---------------------------------------------------
  free  energy   TOTEN  =     -1237.34416358 eV

  energy  without entropy=    -1237.34416358  energy(sigma->0) =    -1237.34416358
 POSITION                                       TOTAL-FORCE (eV/Angst)
 -----------------------------------------------------------------------------------
     10.64253     -4.22646     -1.35085        -0.029104     -0.035079      0.037018
     10.64253      2.69417      3.53910         0.004720      0.000591     -0.000358
      4.64909      2.69417      3.53910         0.008565      0.004094     -0.002910
      7.64581      0.96401     -1.35085         0.005874      0.005100     -0.005543
      4.64909     -7.68678      3.53910         0.005637      0.007022     -0.008439
     13.63925     -2.49631      3.53910         0.005300      0.003494     -0.005394
      7.64581     -2.49631      3.53910         0.002016      0.000511     -0.001926
     10.65120      4.24149      1.35085         0.005845     -0.003822      0.002071
      7.65448     -4.40930      6.24079         0.003908      0.001027      0.000799
     10.65120     -6.13946      1.35085         0.004810     -0.001278     -0.000075
     10.65120      0.78117      6.24079         0.003238     -0.000937      0.003576
     13.64792     -0.94899      1.35085         0.007524     -0.006058      0.005965
      7.65448     -0.94899      1.35085         0.006503     -0.005790      0.006993
      1.66104     -0.94899      1.35085         0.082592     -0.061937      0.071520
      4.33240     -2.51133      3.53910         0.083586     -0.060786      0.073779
      7.32912     -4.24149     -1.35085        -0.004156      0.000712     -0.000240
      7.32912      2.67915      3.53910        -0.003875      0.000449     -0.000928
     10.32584      0.94899     -1.35085        -0.007923      0.005590     -0.004471
      7.32912     -7.70180      3.53910        -0.006906      0.005628     -0.007213
     16.31929     -2.51133      3.53910        -0.006672      0.007632     -0.006566
     10.32584     -2.51133      3.53910        -0.005208      0.002847     -0.004907
     13.33124      4.22646      1.35085        -0.008499     -0.004737      0.005137
     10.33452     -4.42432      6.24079        -0.006020     -0.002741      0.002183
     13.33124     -6.15448      1.35085        -0.005522      0.001484     -0.001363
      7.33780     -6.15448      1.35085        -0.004927     -0.000712      0.002003
      7.33780      0.76615      6.24079        -0.002845     -0.002308      0.004976
     10.33452     -0.96401      1.35085        -0.005952     -0.005377      0.006670
      4.34107     -0.96401      1.35085        -0.037835     -0.041569      0.043810
      2.98805     -3.27747      1.35085         0.005567     -0.054875     -0.020371
     11.97821      1.91300      1.35085         0.000307      0.007571      0.005056
      5.98477      1.91300      1.35085         0.002027      0.007919      0.004850
     11.97821     -8.46794      1.35085        -0.001405      0.011583      0.002951
     11.97821     -1.54731      6.24079        -0.000379      0.007394      0.002725
      5.98477     -1.54731      6.24079        -0.000748      0.002711      0.001280
      8.98149     -3.27747      1.35085        -0.000094      0.002667      0.003024
      6.00212     -1.91300     -1.35085        -0.000451     -0.009630     -0.004430
      6.00212      5.00763      3.53910        -0.001465     -0.009030     -0.006222
     11.99556     -5.37332      3.53910        -0.000754     -0.004918     -0.004748
      6.00212     -5.37332      3.53910        -0.001950     -0.000698     -0.004191
     14.99228     -0.18284      3.53910         0.001606     -0.004704     -0.001997
      8.99884     -0.18284      3.53910         0.000088     -0.005056     -0.001950
     11.99556     -1.91300     -1.35085         0.005473     -0.066130     -0.025305
      3.00250     -1.74683      2.45440        -0.122292      0.369626     -0.208325
     11.98688      3.46032      2.44497        -0.003129      0.003376     -0.008213
      5.99344      3.46032      2.44497        -0.002761     -0.004287      0.005369
     11.98688     -6.92063      2.44497         0.003189     -0.004114      0.000525
      5.99344     -6.92063      2.44497         0.005937     -0.007046      0.009454
     14.98361     -1.73016      2.44497        -0.004349      0.002537      0.005191
      8.99016     -1.73016      2.44497         0.000780      0.004370     -0.003744
      0.00000      0.00000      0.00000         0.011033     -0.007207      0.009331
     11.98688     -3.46031      4.88995         0.000463     -0.000592      0.001485
      5.99344     -3.46031      4.88995         0.010886     -0.007442      0.009699
      8.99016     -5.19047     -0.00000        -0.005040     -0.003432      0.003672
      8.99016      1.73016      4.88995        -0.000350     -0.005573     -0.004568
     11.98688      0.00000     -0.00000        -0.000028     -0.005710     -0.005368
      5.99344     -0.00000      0.00000        -0.005588     -0.003174      0.003721
     14.98361      1.73016      1.22331        -0.003601      0.008006     -0.005711
      8.99016      1.73016      1.22331        -0.000344     -0.000533     -0.001494
      2.99672      1.73016      1.22331        -0.001934     -0.026530      0.008140
      8.99016     -8.65079      1.22331         0.000631     -0.002717      0.002168
      8.99016     -1.73016      6.11325         0.001563     -0.001664      0.002401
     11.98688     -3.46032      1.22331        -0.002492      0.007916      0.012683
      5.99344     -3.46032      1.22331         0.010675      0.000691     -0.010626
      8.99016     -1.73016     -1.22331         0.010804      0.000800     -0.010694
      8.99016      5.19047      3.66664        -0.002505      0.007935      0.012749
     14.98360     -5.19047      3.66664         0.001470     -0.001570      0.002427
      8.99016     -5.19047      3.66664         0.000754     -0.002659      0.002077
      2.99672     -5.19047      3.66664        -0.002174     -0.026681      0.008293
     11.98688      0.00000      3.66664        -0.000184     -0.000381     -0.001766
      5.99344      0.00000      3.66664        -0.003911      0.008202     -0.005718
 -----------------------------------------------------------------------------------
    total drift:                                0.002000      0.007660      0.003363
```

## Frequencies at the wave vectors that the supercell holds, in THz

(−0.429, 0.286, −0.143): 0.76i 0.70 0.77 0.99 1.17 1.33 1.35 1.54 1.59 1.85 2.40 2.92 3.53 3.95 4.20 4.45 4.51 4.57 6.82 6.98 7.21 7.46 8.03 8.38 11.51 12.17 14.31 14.47 15.65 16.29

Further known sources of error: the phonons' missing dipole–dipole term.
